# Searches of neighbouring compositions: KGdAl8O14

DFT here is VASP in r²SCAN+rVV10. “The potential” is a learned interatomic potential.

KGdAl4O8, as DFT relaxed it:
Imm2; a 8.089, b 8.911, c 5.013, α 90.0, β 90.0, γ 90.0
K 2a 0.000 0.000 0.011
Gd 2b 0.000 0.500 0.580
Al 8e 0.204 0.328 0.040
O 8e 0.805 0.326 0.391
O 4c 0.272 0.500 0.915
O 4d 0.000 0.679 0.919
K has 8 O at 2.74–2.98 Å; Gd has 8 O at 2.33–2.77 Å; Al has 4 O at 1.74–1.76 Å.

The relaxation of KGdAl4O8 on the coarser k-mesh, printed by the script:
step   energy/eV  volume/Å³  force/(eV/Å)  pressure/GPa  cycles
   1  -167.42637    180.868        0.1094         0.386      25
   2  -167.42962    180.663        0.0128         0.007      13

VASP's OSZICAR for KGdAl4O8, on the final 6×4×4 k-mesh:
       N       E                     dE             d eps       ncg     rms          rms(c)
DAV:   1     0.138255775110E+04    0.13826E+04   -0.39819E+04  8352   0.182E+03
DAV:   2     0.107567190803E+03   -0.12750E+04   -0.11475E+04 11072   0.756E+02
DAV:   3    -0.181526531488E+03   -0.28909E+03   -0.27565E+03 11976   0.308E+02
DAV:   4    -0.204408634382E+03   -0.22882E+02   -0.22469E+02 13336   0.108E+02
DAV:   5    -0.205435142211E+03   -0.10265E+01   -0.10145E+01 13872   0.252E+01
DAV:   6    -0.205499808935E+03   -0.64667E-01   -0.64448E-01 15416   0.545E+00    0.597E+01
DAV:   7    -0.170091667886E+03    0.35408E+02   -0.18418E+01 12472   0.286E+01    0.390E+01
DAV:   8    -0.167508040044E+03    0.25836E+01   -0.10307E+01 14416   0.264E+01    0.424E+01
DAV:   9    -0.167566675144E+03   -0.58635E-01   -0.11315E+00 14384   0.856E+00    0.639E+01
DAV:  10    -0.167307436437E+03    0.25924E+00   -0.12763E+00 13904   0.178E+01    0.818E+01
DAV:  11    -0.167383761683E+03   -0.76325E-01   -0.21300E-01 12328   0.286E+00    0.110E+02
DAV:  12    -0.167368850411E+03    0.14911E-01   -0.30388E-02 14120   0.224E+00    0.786E+01
DAV:  13    -0.167361970604E+03    0.68798E-02   -0.45949E-01 11416   0.139E+01    0.100E+02
DAV:  14    -0.167407457417E+03   -0.45487E-01   -0.13393E-01 12920   0.340E+00    0.930E+01
DAV:  15    -0.167416185165E+03   -0.87277E-02   -0.38632E-02 13120   0.351E+00    0.388E+01
DAV:  16    -0.167425075916E+03   -0.88908E-02   -0.28684E-02 13632   0.263E+00    0.766E+00
DAV:  17    -0.167428016538E+03   -0.29406E-02   -0.54232E-03 12944   0.788E-01    0.106E+01
DAV:  18    -0.167429152270E+03   -0.11357E-02   -0.26993E-03 11512   0.100E+00    0.390E+00
DAV:  19    -0.167429714820E+03   -0.56255E-03   -0.21149E-03 12696   0.965E-01    0.587E+00
DAV:  20    -0.167429721484E+03   -0.66644E-05   -0.69891E-04 13704   0.593E-01    0.151E+00
DAV:  21    -0.167429777309E+03   -0.55825E-04   -0.21542E-04 14560   0.150E-01    0.530E-01
DAV:  22    -0.167429791334E+03   -0.14025E-04   -0.39497E-05 11192   0.981E-02    0.169E-01
DAV:  23    -0.167429797638E+03   -0.63043E-05   -0.19645E-05  9784   0.525E-02    0.987E-02
DAV:  24    -0.167429807003E+03   -0.93644E-05   -0.44724E-06  7968   0.495E-02    0.342E-01
DAV:  25    -0.167429804484E+03    0.25191E-05   -0.24864E-06  5976   0.397E-02
   1 F= -.16742980E+03 E0= -.16742980E+03  d E =-.289934E-12  mag=     7.0000

K2GdAl9O16, as DFT relaxed it:
P1; a 5.510, b 5.559, c 11.286, α 96.5, β 90.5, γ 119.5
K 0.068 0.359 0.497
K 0.729 0.685 0.471
Gd 0.367 0.960 0.269
Al 0.828 0.863 0.995
Al 0.169 0.539 0.027
Al 0.481 0.174 0.944
Al 0.424 0.069 0.626
Al 0.451 0.618 0.774
Al 0.950 0.617 0.773
Al 0.950 0.117 0.774
Al 0.671 0.567 0.191
Al 0.015 0.259 0.233
O 0.771 0.761 0.697
O 0.520 0.726 0.088
O 0.989 0.706 0.089
O 0.994 0.215 0.076
O 0.135 0.483 0.868
O 0.265 0.749 0.687
O 0.266 0.260 0.689
O 0.775 0.261 0.688
O 0.362 0.509 0.285
O 0.804 0.394 0.290
O 0.913 0.939 0.284
O 0.486 0.225 0.098
O 0.647 0.508 0.884
O 0.644 0.975 0.883
O 0.116 0.974 0.884
O 0.398 0.023 0.471
K has 4 or 6 O at 2.53–2.95 Å; Gd has 7 O at 2.26–2.66 Å; Al has 4 or 6 O at 1.73–1.99 Å.

The relaxation of K2GdAl9O16 on the coarser k-mesh, printed by the script:
step   energy/eV  volume/Å³  force/(eV/Å)  pressure/GPa  cycles
   1  -299.19844    297.265        0.0964         0.624      29
   2   -299.2023    298.033         0.007         0.032      16

VASP's OSZICAR for K2GdAl9O16, on the final 5×5×2 k-mesh:
       N       E                     dE             d eps       ncg     rms          rms(c)
DAV:   1     0.270460558261E+04    0.27046E+04   -0.72667E+04 11896   0.182E+03
DAV:   2     0.196872353253E+03   -0.25077E+04   -0.23264E+04 15816   0.824E+02
DAV:   3    -0.317907188326E+03   -0.51478E+03   -0.47842E+03 17154   0.325E+02
DAV:   4    -0.369356257277E+03   -0.51449E+02   -0.50234E+02 19400   0.117E+02
DAV:   5    -0.371863112842E+03   -0.25069E+01   -0.24768E+01 19912   0.293E+01
DAV:   6    -0.372028385804E+03   -0.16527E+00   -0.16458E+00 20528   0.638E+00    0.638E+01
DAV:   7    -0.305489062520E+03    0.66539E+02   -0.25414E+01 18184   0.251E+01    0.359E+01
DAV:   8    -0.300141509809E+03    0.53476E+01   -0.18562E+01 20208   0.316E+01    0.461E+01
DAV:   9    -0.300636725877E+03   -0.49522E+00   -0.21313E+00 18736   0.728E+00    0.689E+01
DAV:  10    -0.299493396373E+03    0.11433E+01   -0.53969E+00 19960   0.217E+01    0.843E+01
DAV:  11    -0.299536458734E+03   -0.43062E-01   -0.13016E+00 20200   0.647E+00    0.100E+02
DAV:  12    -0.299458730623E+03    0.77728E-01   -0.37546E-01 19432   0.413E+00    0.109E+02
DAV:  13    -0.299337181255E+03    0.12155E+00   -0.22219E-01 18896   0.371E+00    0.115E+02
DAV:  14    -0.299334255887E+03    0.29254E-02   -0.69485E-02 21176   0.188E+00    0.117E+02
DAV:  15    -0.299327976841E+03    0.62790E-02   -0.12018E-02 20392   0.663E-01    0.119E+02
DAV:  16    -0.299325108083E+03    0.28688E-02   -0.65468E-03 19968   0.519E-01    0.121E+02
DAV:  17    -0.299324720324E+03    0.38776E-03   -0.42000E-03 19768   0.309E-01    0.122E+02
DAV:  18    -0.299325314666E+03   -0.59434E-03   -0.60955E-04 20632   0.135E-01    0.122E+02
DAV:  19    -0.299326086670E+03   -0.77200E-03   -0.21374E-04 21944   0.890E-02    0.123E+02
DAV:  20    -0.299323096299E+03    0.29904E-02   -0.41449E-04 19784   0.250E-01    0.121E+02
DAV:  21    -0.299321471185E+03    0.16251E-02   -0.74294E-04 19792   0.311E-01    0.117E+02
DAV:  22    -0.299314904627E+03    0.65666E-02   -0.17104E-03 20024   0.519E-01    0.112E+02
DAV:  23    -0.299304357531E+03    0.10547E-01   -0.38562E-03 20624   0.701E-01    0.105E+02
DAV:  24    -0.299262459355E+03    0.41898E-01   -0.36126E-02 19680   0.273E+00    0.714E+01
DAV:  25    -0.299252151137E+03    0.10308E-01   -0.18378E-02 22152   0.107E+00    0.617E+01
DAV:  26    -0.299252408234E+03   -0.25710E-03   -0.21615E-03 18384   0.221E-01    0.615E+01
DAV:  27    -0.299246703077E+03    0.57052E-02   -0.16998E-03 20152   0.637E-01    0.535E+01
DAV:  28    -0.299232378289E+03    0.14325E-01   -0.88180E-03 19824   0.150E+00    0.460E+01
DAV:  29    -0.299213733969E+03    0.18644E-01   -0.34349E-02 19344   0.298E+00    0.160E+01
DAV:  30    -0.299212167616E+03    0.15664E-02   -0.23367E-02 20872   0.131E+00    0.701E+00
DAV:  31    -0.299212109050E+03    0.58566E-04   -0.29181E-03 21224   0.401E-01    0.578E+00
DAV:  32    -0.299211647917E+03    0.46113E-03   -0.87259E-04 19864   0.374E-01    0.352E+00
DAV:  33    -0.299211347253E+03    0.30066E-03   -0.90303E-04 20544   0.356E-01    0.960E-01
DAV:  34    -0.299211321071E+03    0.26182E-04   -0.34367E-04 21744   0.158E-01    0.567E-01
DAV:  35    -0.299211311865E+03    0.92058E-05   -0.15156E-04 20048   0.139E-01    0.816E-01
DAV:  36    -0.299211314396E+03   -0.25308E-05   -0.48741E-05 14768   0.424E-02
   1 F= -.29921131E+03 E0= -.29921131E+03  d E =-.165137E-24  mag=     7.0000

KGdAl6O11, as DFT relaxed it:
Cm; a 9.667, b 5.601, c 7.942, α 90.0, β 102.4, γ 90.0
K 2a 0.658 0.000 0.765
Gd 2a 0.363 0.000 0.980
Al 2a 0.979 0.000 0.692
Al 2a 0.298 0.000 0.617
Al 4b 0.330 0.255 0.321
Al 2a 0.586 0.000 0.339
Al 2a 0.080 0.000 0.307
O 4b 0.692 0.267 0.457
O 2a 0.229 0.000 0.189
O 2a 0.429 0.000 0.459
O 2a 0.939 0.000 0.458
O 2a 0.724 0.000 0.206
O 4b 0.476 0.756 0.202
O 2a 0.165 0.000 0.761
O 4b 0.404 0.760 0.760
K has 9 O at 2.79–2.94 Å; Gd has 6 O at 2.29–2.31 Å; Al has 4 or 6 O at 1.76–1.99 Å.

The relaxation of KGdAl6O11 on the coarser k-mesh, printed by the script:
step   energy/eV  volume/Å³  force/(eV/Å)  pressure/GPa  cycles
   1  -214.19855    209.579        0.1102         0.559      26
   2  -214.20079    209.996        0.0065         0.041      14

VASP's OSZICAR for KGdAl6O11, on the final 5×5×3 k-mesh:
       N       E                     dE             d eps       ncg     rms          rms(c)
DAV:   1     0.184889039507E+04    0.18489E+04   -0.52020E+04  7824   0.188E+03
DAV:   2     0.133248584942E+03   -0.17156E+04   -0.15520E+04 10480   0.825E+02
DAV:   3    -0.230460179347E+03   -0.36371E+03   -0.34564E+03 11288   0.324E+02
DAV:   4    -0.260098361964E+03   -0.29638E+02   -0.29192E+02 12648   0.108E+02
DAV:   5    -0.261314057228E+03   -0.12157E+01   -0.12039E+01 12768   0.246E+01
DAV:   6    -0.261398999237E+03   -0.84942E-01   -0.84745E-01 14368   0.554E+00    0.665E+01
DAV:   7    -0.217637716998E+03    0.43761E+02   -0.18399E+01 11576   0.270E+01    0.426E+01
DAV:   8    -0.214433749453E+03    0.32040E+01   -0.13364E+01 13704   0.273E+01    0.498E+01
DAV:   9    -0.214889874511E+03   -0.45613E+00   -0.10296E+00 11864   0.644E+00    0.729E+01
DAV:  10    -0.214106630354E+03    0.78324E+00   -0.43228E+00 12872   0.274E+01    0.698E+01
DAV:  11    -0.214245573035E+03   -0.13894E+00   -0.97589E-01 12016   0.593E+00    0.757E+01
DAV:  12    -0.214256308121E+03   -0.10735E-01   -0.14337E-01 12552   0.345E+00    0.705E+01
DAV:  13    -0.214219582378E+03    0.36726E-01   -0.88165E-02 13104   0.329E+00    0.643E+01
DAV:  14    -0.214220856550E+03   -0.12742E-02   -0.99817E-03 13248   0.632E-01    0.613E+01
DAV:  15    -0.214220939376E+03   -0.82827E-04   -0.23190E-03 13928   0.610E-01    0.553E+01
DAV:  16    -0.214216704549E+03    0.42348E-02   -0.30424E-03 13424   0.114E+00    0.453E+01
DAV:  17    -0.214205548638E+03    0.11156E-01   -0.13658E-02 12728   0.250E+00    0.278E+01
DAV:  18    -0.214202707391E+03    0.28412E-02   -0.10437E-02 13592   0.124E+00    0.165E+01
DAV:  19    -0.214202656059E+03    0.51332E-04   -0.13390E-03 11768   0.235E-01    0.153E+01
DAV:  20    -0.214202364293E+03    0.29177E-03   -0.65245E-04 12016   0.312E-01    0.137E+01
DAV:  21    -0.214201053185E+03    0.13111E-02   -0.69657E-03 12680   0.164E+00    0.516E-01
DAV:  22    -0.214201249004E+03   -0.19582E-03   -0.17412E-03 11880   0.250E-01    0.120E+00
DAV:  23    -0.214201248751E+03    0.25355E-06   -0.15855E-04 12576   0.227E-01    0.159E-01
DAV:  24    -0.214201264961E+03   -0.16211E-04   -0.75840E-05 11968   0.612E-02    0.302E-01
DAV:  25    -0.214201271104E+03   -0.61429E-05   -0.78231E-06  6776   0.435E-02    0.114E-01
DAV:  26    -0.214201276344E+03   -0.52400E-05   -0.51714E-06  5152   0.429E-02
   1 F= -.21420128E+03 E0= -.21420128E+03  d E =-.210088E-32  mag=     7.0000

The lowest states of the two searches for KGdAl10O17, in the potential:
group  atoms  Å³/atom  meV/atom
P1        58    10.98       0.0
P1        58    10.75       1.9
P1        58    10.21       2.0
P1        58    10.73       5.1
P1        58    10.75      10.5
P1        58    10.39      13.2
P1        29    11.30      23.4
P1        29    10.69      27.4
P1        58    10.64      29.6
P1        29    10.64      31.2
P1        29    10.95      32.3
P1        58    10.53      39.7

The lowest of them:
P1; a 5.801, b 10.683, c 11.361, α 65.6, β 89.4, γ 83.6
K 0.322 0.183 0.149
K 0.857 0.391 0.229
Gd 0.803 0.290 0.578
Gd 0.174 0.543 0.516
Al 0.305 0.008 0.969
Al 0.872 0.779 0.671
Al 0.851 0.698 0.999
Al 0.105 0.787 0.165
Al 0.158 0.524 0.883
Al 0.070 0.050 0.465
Al 0.973 0.298 0.841
Al 0.851 0.882 0.331
Al 0.094 0.923 0.801
Al 0.808 0.014 0.970
Al 0.362 0.773 0.674
Al 0.377 0.556 0.105
Al 0.607 0.786 0.169
Al 0.657 0.521 0.883
Al 0.577 0.046 0.466
Al 0.316 0.334 0.390
Al 0.461 0.291 0.835
Al 0.342 0.866 0.340
Al 0.574 0.926 0.796
Al 0.665 0.671 0.518
O 0.078 0.883 0.982
O 0.571 0.987 0.343
O 0.639 0.574 0.011
O 0.830 0.920 0.154
O 0.931 0.418 0.913
O 0.091 0.917 0.624
O 0.205 0.348 0.740
O 0.115 0.752 0.335
O 0.801 0.148 0.453
O 0.864 0.784 0.512
O 0.035 0.131 0.958
O 0.049 0.392 0.429
O 0.820 0.514 0.557
O 0.136 0.648 0.727
O 0.876 0.677 0.161
O 0.310 0.041 0.794
O 0.858 0.793 0.828
O 0.612 0.874 0.982
O 0.085 0.989 0.343
O 0.124 0.579 0.008
O 0.335 0.917 0.152
O 0.427 0.417 0.910
O 0.590 0.917 0.626
O 0.715 0.320 0.761
O 0.618 0.751 0.341
O 0.306 0.149 0.444
O 0.379 0.748 0.522
O 0.523 0.126 0.958
O 0.384 0.389 0.227
O 0.478 0.389 0.483
O 0.645 0.648 0.724
O 0.377 0.676 0.169
O 0.813 0.045 0.779
O 0.359 0.798 0.821
K has 7 O at 2.55–3.05 Å; Gd has 5 O at 2.12–2.53 Å; Al has 4 or 6 O at 1.69–2.13 Å.

The lowest states of the two searches for KGdAl6O11, in the potential:
group  atoms  Å³/atom  meV/atom
Cm        19    11.03       0.0
Cm        19    11.02       2.0
Cm        19    11.12      12.7
R3m       19    11.01      14.9
Cm        19    11.03      19.6
P1        38    12.67      29.9
P1        19    13.01      30.7
P1        38    12.60      31.1
P1        19    12.32      33.3
P1        38    12.84      35.9
P1        38    12.80      36.0
P1        19    12.28      37.0

The lowest of them:
Cm; a 9.658, b 5.594, c 7.942, α 90.0, β 102.4, γ 90.0
K 2a 0.657 0.000 0.763
Gd 2a 0.363 0.000 0.980
Al 2a 0.979 0.000 0.692
Al 2a 0.298 0.000 0.616
Al 4b 0.330 0.255 0.322
Al 2a 0.586 0.000 0.339
Al 2a 0.080 0.000 0.307
O 4b 0.691 0.267 0.457
O 2a 0.230 0.000 0.189
O 2a 0.429 0.000 0.459
O 2a 0.940 0.000 0.458
O 2a 0.725 0.000 0.207
O 4b 0.476 0.757 0.202
O 2a 0.165 0.000 0.761
O 4b 0.403 0.760 0.760
K has 9 O at 2.79–2.94 Å; Gd has 6 O at 2.29–2.31 Å; Al has 4 or 6 O at 1.76–1.99 Å.

The lowest states of the two searches for K2GdAl9O16, in the potential:
group  atoms  Å³/atom  meV/atom
P1        28    10.62       0.0
P1        28    10.62       0.0
Cc        56    10.65       0.8
Cc        56    10.65       0.8
P1        56    11.43       2.0
P1        28    10.61       7.2
P1        28    10.43       8.3
P1        28    10.43       8.3
P1        56    10.62      10.4
P1        28    10.65      12.5
P1        56    11.50      17.5
P1        56    11.52      18.5

The lowest of them:
P1; a 5.504, b 5.555, c 11.275, α 96.5, β 90.5, γ 119.5
K 0.068 0.360 0.498
K 0.729 0.686 0.471
Gd 0.366 0.960 0.268
Al 0.829 0.863 0.995
Al 0.169 0.539 0.026
Al 0.481 0.174 0.944
Al 0.424 0.069 0.627
Al 0.451 0.617 0.774
Al 0.950 0.617 0.774
Al 0.950 0.117 0.774
Al 0.670 0.566 0.191
Al 0.015 0.260 0.233
O 0.771 0.761 0.698
O 0.520 0.727 0.088
O 0.990 0.706 0.089
O 0.994 0.215 0.076
O 0.135 0.482 0.868
O 0.265 0.749 0.687
O 0.266 0.260 0.689
O 0.775 0.260 0.689
O 0.361 0.511 0.285
O 0.802 0.393 0.290
O 0.914 0.940 0.283
O 0.485 0.225 0.098
O 0.648 0.508 0.885
O 0.644 0.975 0.883
O 0.116 0.974 0.884
O 0.398 0.021 0.471
K has 4 or 6 O at 2.54–2.96 Å; Gd has 7 O at 2.27–2.65 Å; Al has 4 or 6 O at 1.73–1.99 Å.

The lowest states of the two searches for KGd2Al9O17, in the potential:
group  atoms  Å³/atom  meV/atom
P1        58    12.04       0.0
P1        58    12.02       2.3
P1        58    12.11       4.7
P1        58    12.01       4.8
P1        58    11.68       5.3
P1        58    12.09       5.5
P1        58    12.04       5.5
P1        58    12.19       5.7
P1        58    12.07       5.9
P1        58    11.83       6.0
P1        58    12.19       6.4
P1        58    11.69       6.8

The lowest of them:
P1; a 7.824, b 8.185, c 12.835, α 85.3, β 74.8, γ 61.8
K 0.168 0.456 0.722
K 0.664 0.469 0.230
Gd 0.020 0.609 0.068
Gd 0.917 0.996 0.640
Gd 0.050 0.857 0.266
Gd 0.480 0.907 0.697
Al 0.518 0.559 0.540
Al 0.750 0.411 0.718
Al 0.529 0.156 0.472
Al 0.404 0.394 0.097
Al 0.502 0.221 0.871
Al 0.167 0.148 0.962
Al 0.766 0.099 0.034
Al 0.136 0.864 0.859
Al 0.837 0.625 0.381
Al 0.349 0.877 0.404
Al 0.889 0.220 0.394
Al 0.771 0.811 0.883
Al 0.397 0.785 0.022
Al 0.787 0.453 0.956
Al 0.129 0.248 0.498
Al 0.647 0.972 0.234
Al 0.204 0.600 0.451
Al 0.255 0.149 0.191
O 0.404 0.975 0.275
O 0.011 0.152 0.257
O 0.819 0.715 0.252
O 0.164 0.923 0.727
O 0.059 0.034 0.454
O 0.998 0.073 0.943
O 0.963 0.387 0.412
O 0.694 0.064 0.340
O 0.253 0.672 0.560
O 0.018 0.722 0.897
O 0.342 0.144 0.841
O 0.659 0.351 0.045
O 0.360 0.041 0.488
O 0.968 0.714 0.426
O 0.635 0.335 0.468
O 0.672 0.040 0.936
O 0.993 0.377 0.008
O 0.362 0.791 0.894
O 0.315 0.698 0.345
O 0.621 0.053 0.585
O 0.280 0.365 0.476
O 0.664 0.700 0.996
O 0.281 0.023 0.068
O 0.523 0.155 0.144
O 0.349 0.398 0.971
O 0.766 0.834 0.750
O 0.583 0.692 0.437
O 0.591 0.592 0.650
O 0.176 0.393 0.180
O 0.299 0.656 0.115
O 0.877 0.927 0.123
O 0.818 0.469 0.821
O 0.651 0.256 0.756
O 0.969 0.271 0.623
K has 4 or 7 O at 2.57–3.16 Å; Gd has 5 or 7 O at 2.20–2.73 Å; Al has 4 or 5 O at 1.68–2.05 Å.

The lowest states of the two searches for KGdAl4O8, in the potential:
group  atoms  Å³/atom  meV/atom
Imm2      14    12.92       0.0
Imm2      14    12.92       0.0
P-31m     14    12.42       3.3
P-31m     14    12.42       3.3
P31m      28    12.43       9.3
P-62m     14    12.43      14.7
P-62m     14    12.43      14.7
Cc        28    12.63      30.2
P21       28    12.81      31.9
P21       28    12.81      31.9
Cm        14    12.69      33.9
Cm        14    12.69      33.9

The lowest of them:
Imm2; a 8.110, b 8.900, c 5.012, α 90.0, β 90.0, γ 90.0
K 2a 0.000 0.000 0.018
Gd 2b 0.000 0.500 0.583
Al 8e 0.203 0.328 0.039
O 8e 0.806 0.325 0.390
O 4c 0.267 0.500 0.913
O 4d 0.000 0.682 0.918
K has 8 O at 2.74–3.00 Å; Gd has 8 O at 2.33–2.72 Å; Al has 4 O at 1.74–1.76 Å.

The lowest states of the two searches for K2GdAl7O13, in the potential:
group  atoms  Å³/atom  meV/atom
P1        23    13.81       0.0
P1        23    13.79       0.2
P1        23    13.53       3.0
P1        46    11.45      12.5
P1        46    11.17      13.8
Cm        46    11.28      14.2
P1        46    11.16      20.3
P-1       46    11.35      22.0
C2/m      46    11.23      22.8
P1        46    11.17      23.4
P1        46    11.79      38.2
P1        46    11.35      38.9

The lowest of them:
P1; a 5.437, b 7.160, c 8.834, α 94.7, β 98.3, γ 109.5
K 0.510 0.043 0.631
K 0.746 0.472 0.958
Gd 0.192 0.071 0.182
Al 0.488 0.894 0.955
Al 0.310 0.687 0.278
Al 0.919 0.891 0.457
Al 0.049 0.080 0.833
Al 0.896 0.322 0.356
Al 0.185 0.482 0.697
Al 0.600 0.475 0.482
O 0.025 0.313 0.813
O 0.354 0.717 0.796
O 0.562 0.305 0.313
O 0.932 0.474 0.536
O 0.159 0.839 0.364
O 0.601 0.698 0.407
O 0.399 0.392 0.609
O 0.359 0.094 0.943
O 0.840 0.983 0.972
O 0.976 0.943 0.653
O 0.109 0.435 0.236
O 0.373 0.817 0.123
O 0.906 0.085 0.353
K has 3 or 8 O at 2.59–3.26 Å; Gd has 6 O at 2.22–2.41 Å; Al has 4 O at 1.69–1.82 Å.
